# Thermal conductivity of the lattice: SrCuHg3Au2I12, polymorph F1-1

The nominal charges in SrCuHg3Au2I12 are Sr +2, Cu +2, Hg +2, Au +1 and I -1.

Thermal conductivity of the lattice of polymorph F1-1, from three-phonon and isotope scattering in the learned potential (phono3py, relaxation times, with the terms between branches)
| T (K) | Mean over directions (W/(m K)) | Share from coherence between branches |
| --- | --- | --- |
| 100 | 0.304 | 24% |
| 200 | 0.211 | 45% |
| 300 | 0.182 | 58% |
| 600 | 0.160 | 76% |
| 900 | 0.158 | 84% |

At 300 K, in W/(m K)
| Mean | Error bar | Along a | Along b | Along c | Mean with 30 nm grains |
| --- | --- | --- | --- | --- | --- |
| 0.182 | ±0.016 | 0.305 | 0.114 | 0.124 | 0.176 |

Sources of the error bar of F1-1, added in quadrature
| Source | Arithmetic | Change (W/(m K)) |
| --- | --- | --- |
| Mesh, carried on to an endless one | (0.182 − 0.176)/(∛(144/54) − 1) | 0.016 |
| Range of the constants | 0.173 − 0.176 | −0.003 |

Diffusivity κ/C and effusivity √(κC) of F1-1, from the mean conductivity and the harmonic heat capacity
| T (K) | κ (W/(m K)) | C (MJ/(m³ K)) | Diffusivity (mm²/s) | Effusivity (W √s/(m² K)) |
| --- | --- | --- | --- | --- |
| 100 | 0.304 | 0.986 | 0.309 | 550 |
| 300 | 0.182 | 1.11 | 0.164 | 450 |
| 600 | 0.160 | 1.13 | 0.142 | 430 |

The modes of F1-1 at 300 K, with medians weighted by the heat carried as particles
| Median frequency (THz) | Speed (km/s) | Lifetime (ps) | Mean free path (nm) |
| --- | --- | --- | --- |
| 0.8 | 0.53 | 3.1 | 1.5 |

Anharmonicity of F1-1
| T (K) | Width ÷ frequency, capped at 100%, mean by heat capacity | Heat capacity in overdamped modes | Anharmonic share of the rms force |
| --- | --- | --- | --- |
| 100 | 2.2% | 0.0% | 22% |
| 300 | 6.5% | 0.0% | 43% |
| 600 | 13.0% | 0.0% | 56% |

Limits and warnings
The bar is the mean's alone, and covers the mesh and the range of the third-order constants, but those constants weren't tested against DFT for F1-1. It doesn't cover the harmonic supercell's size, four-phonon scattering, the shift of frequencies with temperature or defects, which may matter more.
In F1-1 43% of the rms force at 300 K isn't harmonic, so its values at that temperature and above are rough.
No separate long-range electric term is added to the phonons, so the splitting of longitudinal from transverse optical modes is missing at Γ and rough near it.
The values are for a perfect crystal, and assume that the phase survives at each temperature.

Wall time and hardware
The test of anharmonicity, the third-order constants and phono3py's three runs, in the learned potential, for F1-1 (38 atoms in the cell): 1,136 s on one H100 and 20 CPU cores, both shared with up to five other calculations.




Further known sources of error: the Lorentzian lines, which overstate the terms between branches.